# A shear to the peak of the stress for S1: BaTi4Ge8

Its self-consistent runs, the preliminary ones and those for corrections included. Energies and band edges depend on the cutoff and k-points, and different programs and functionals share no zero
| Program | Functional | Cutoff (eV) | Cell | Å³/atom | k-points | Energy (eV) | Pressure (GPa) | Largest force (eV/Å) |
| --- | --- | --- | --- | --- | --- | --- | --- | --- |
| Our DFT code | r2scan+rvv10 | 500 | Ba2Ti8Ge16 | 18.458 | 27 | −100793.58243 | −0.006 | 0.0020 |
| Our DFT code | r2scan+rvv10 | 500 | Ba2Ti8Ge16 | 18.458 | 64 | −100793.58715 | −0.003 | 0.0285 |
| Our DFT code | r2scan+rvv10 | 500 | Ba2Ti8Ge16 | 18.458 | 57 | −100793.57973 | 0.016 | 0.0023 |
| Our DFT code | r2scan+rvv10 | 500 | Ba2Ti8Ge16 | 18.642 | 57 | −100793.55481 | −0.892 | 0.0024 |
| Our DFT code | r2scan+rvv10 | 500 | Ba2Ti8Ge16 | 18.642 | 57 | −100793.55264 | −0.979 | 0.0006 |
| Our DFT code | r2scan+rvv10 | 500 | Ba2Ti8Ge16 | 18.642 | 57 | −100793.55868 | −0.739 | 0.0007 |
| Our DFT code | r2scan+rvv10 | 500 | Ba2Ti8Ge16 | 18.460 | 57 | −100793.57972 | −0.001 | 0.0017 |
| Our DFT code | r2scan+rvv10 | 500 | Ba2Ti8Ge16 | 18.468 | 57 | −100793.42647 | 0.060 | 0.0009 |
| Our DFT code | r2scan+rvv10 | 500 | Ba2Ti8Ge16 | 18.489 | 57 | −100793.42734 | −0.008 | 0.0007 |
| Our DFT code | r2scan+rvv10 | 500 | Ba2Ti8Ge16 | 18.528 | 57 | −100792.93685 | 0.198 | 0.0005 |
| Our DFT code | r2scan+rvv10 | 500 | Ba2Ti8Ge16 | 18.576 | 57 | −100792.93917 | 0.006 | 0.0011 |
| Our DFT code | r2scan+rvv10 | 500 | Ba2Ti8Ge16 | 18.661 | 57 | −100792.15273 | 0.235 | 0.0080 |
| Our DFT code | r2scan+rvv10 | 500 | Ba2Ti8Ge16 | 18.718 | 57 | −100792.15591 | 0.011 | 0.0022 |
| Our DFT code | r2scan+rvv10 | 500 | Ba2Ti8Ge16 | 18.860 | 57 | −100793.49177 | −1.516 | 0.0054 |
| Our DFT code | r2scan+rvv10 | 500 | Ba2Ti8Ge16 | 18.467 | 57 | −100793.59920 | −0.043 | 0.0117 |
| Our DFT code | r2scan+rvv10 | 500 | Ba2Ti8Ge16 | 18.455 | 57 | −100793.59941 | 0.006 | 0.0072 |
| Our DFT code | r2scan+rvv10 | 500 | Ba2Ti8Ge16 | 18.456 | 57 | −100793.59941 | 0.001 | 0.0070 |
| Our DFT code | r2scan+rvv10 | 500 | Ba2Ti8Ge16 | 18.646 | 57 | −100792.58148 | −0.015 | 0.0039 |
| Our DFT code | r2scan+rvv10 | 500 | Ba2Ti8Ge16 | 18.789 | 57 | −100791.66795 | 0.058 | 0.0063 |
| Our DFT code | r2scan+rvv10 | 500 | Ba2Ti8Ge16 | 18.804 | 57 | −100791.66862 | 0.002 | 0.0039 |
| Our DFT code | r2scan+rvv10 | 500 | Ba2Ti8Ge16 | 18.761 | 57 | −100791.91953 | 0.008 | 0.0112 |
| Our DFT code | r2scan+rvv10 | 500 | Ba2Ti8Ge16 | 18.847 | 57 | −100791.40432 | −0.012 | 0.0044 |
